# Carrier masses: Be3V3Cu2IO12, polymorph S7

The nominal charges in Be3V3Cu2IO12 are Be +2, V +5, Cu +2, I -1 and O -2.

Band edges (VASP, r²SCAN+U without spin–orbit coupling; interpolated by BoltzTraP2)
| State | Share that it stands for at 300 K | k-points | Valence top (eV) | Conduction bottom (eV) | Gap (eV) | Fit's miss at held-out points (meV) |
| --- | --- | --- | --- | --- | --- | --- |
| S7 | 1.00 | 112 | 1.970 | 2.998 | 1.028 | 0.1 |

Spins
U − J is 3.4 eV on Cu d, as fixed by matching HSE06's moment in this compound. The moments were started parallel, as in the lowest of the calculated orders that fit this cell, and the cell ended with 4.0 μB. That state is kept at every temperature. That parts the two spins' edges by 99 meV for holes and over 1.2 eV for electrons. Once heat disorders the moments both spins would count alike, which can double a band's effective density of states and add up to (k/e) ln 2 to the size of its Seebeck coefficient.

Effective masses at 300 K and a net doping of 10¹⁷ per cm³, in mₑ (BoltzTraP2; the conductivity mass is the harmonic mean of three perpendicular axes; k and [u v w], a lattice direction within 8°, refer to the cell that was run, which may be oblique and unlike the conventional one, and directions in round brackets are Cartesian in its frame; ± is the largest change with a tenth of the k-points left out)
| State | Carriers | Edge at k | Valleys there, with spin | Band's width (eV) | Conductivity mass | Lightest | Heaviest | Density-of-states mass |
| --- | --- | --- | --- | --- | --- | --- | --- | --- |
| S7 | holes | (0, 0, 0.5) | 1 | 0.04 | over 30 | over 30 along [−1 2 0] | over 30 along [0 0 1] | flat |
| S7 | electrons | (0, 0, 0.5) | 1 | 0.05 | over 30 | 16 along [1 0 0] | over 30 along (−0.01, −0.20, 0.98) | flat |

The undoped crystal, with the gap for atoms at rest as these bands have it
| State | T (K) | Gap (eV) | N_c (per cm³) | N_v (per cm³) | Carriers of each kind (per cm³) |
| --- | --- | --- | --- | --- | --- |
| S7 | 300 | 1.03 | 7.3×10²⁰ | 7.4×10²⁰ | 1.7×10¹² |
| S7 | 600 | 1.03 | 1.1×10²¹ | 1.3×10²¹ | 5.7×10¹⁶ |
| S7 | 900 | 1.03 | 1.3×10²¹ | 1.7×10²¹ | 1.9×10¹⁸ |

No mobility from the Boltzmann equation
For holes and electrons: Moments that heat has disordered would scatter the carriers and change their bands, which this calculation leaves out.

Wall time and hardware
VASP, r²SCAN+U, the density and the bands at 112 k-points, with their fit; 42 atoms; 8029 s on 16 CPUs (AMD EPYC)
BoltzTraP2, four fits of the bands with their transport sums; 42 atoms; 12 s on 4 CPUs (Intel Xeon)
BoltzTraP2, one fit with the sums for the Hall factor; 42 atoms; 10 s on 16 CPUs (AMD EPYC)
